# A pull to the peak of the stress for S11: Sc5Sb2H21

Its self-consistent runs, the preliminary ones and those for corrections included. Energies and band edges depend on the cutoff and k-points, and different programs and functionals share no zero
| Program | Functional | Cutoff (eV) | Cell | Å³/atom | k-points | Energy (eV) | Pressure (GPa) | Largest force (eV/Å) |
| --- | --- | --- | --- | --- | --- | --- | --- | --- |
| Our DFT code | r2scan+rvv10 | 500 | Sc10Sb4H42 | 11.195 | 38 | −48076.24592 | −0.000 | 0.0002 |
| Our DFT code | r2scan+rvv10 | 500 | Sc10Sb4H42 | 11.228 | 85 | −48076.17439 | −0.001 | 0.0016 |
| Our DFT code | r2scan+rvv10 | 500 | Sc10Sb4H42 | 11.277 | 62 | −48076.18992 | 0.139 | 0.0002 |
| Our DFT code | r2scan+rvv10 | 500 | Sc10Sb4H42 | 11.390 | 62 | −48076.18197 | −0.268 | 0.0009 |
| Our DFT code | r2scan+rvv10 | 500 | Sc10Sb4H42 | 11.390 | 62 | −48076.17773 | −0.331 | 0.0002 |
| Our DFT code | r2scan+rvv10 | 500 | Sc10Sb4H42 | 11.276 | 62 | −48076.17464 | 0.204 | 0.0006 |
| Our DFT code | r2scan+rvv10 | 500 | Sc10Sb4H42 | 11.276 | 62 | −48076.19077 | 0.053 | 0.0005 |
| Our DFT code | r2scan+rvv10 | 500 | Sc10Sb4H42 | 11.276 | 62 | −48076.19322 | 0.125 | 0.0004 |
| Our DFT code | r2scan+rvv10 | 500 | Sc10Sb4H42 | 11.313 | 62 | −48076.19475 | −0.029 | 0.0001 |
| Our DFT code | r2scan+rvv10 | 500 | Sc10Sb4H42 | 11.323 | 62 | −48076.19257 | −0.069 | 0.0001 |
| Our DFT code | r2scan+rvv10 | 500 | Sc10Sb4H42 | 11.322 | 62 | −48076.19531 | −0.020 | 0.0004 |
| Our DFT code | r2scan+rvv10 | 500 | Sc10Sb4H42 | 11.327 | 62 | −48076.19532 | −0.025 | 0.0002 |
| Our DFT code | r2scan+rvv10 | 500 | Sc10Sb4H42 | 11.607 | 62 | −48076.16952 | 0.091 | 0.0001 |
| Our DFT code | r2scan+rvv10 | 500 | Sc10Sb4H42 | 11.614 | 62 | −48076.17490 | −0.083 | 0.0002 |
| Our DFT code | r2scan+rvv10 | 500 | Sc10Sb4H42 | 11.590 | 62 | −48076.18084 | −0.166 | 0.0001 |
| Our DFT code | r2scan+rvv10 | 500 | Sc10Sb4H42 | 11.549 | 62 | −48076.18213 | −0.074 | 0.0002 |
| Our DFT code | r2scan+rvv10 | 500 | Sc10Sb4H42 | 11.543 | 62 | −48076.18081 | 0.035 | 0.0002 |
| Our DFT code | r2scan+rvv10 | 500 | Sc10Sb4H42 | 11.542 | 62 | −48076.18235 | −0.035 | 0.0001 |
| Our DFT code | r2scan+rvv10 | 500 | Sc10Sb4H42 | 11.424 | 62 | −48076.18919 | 0.011 | 0.0003 |
| Our DFT code | r2scan+rvv10 | 500 | Sc10Sb4H42 | 11.424 | 62 | −48076.19158 | −0.037 | 0.0006 |
| Our DFT code | r2scan+rvv10 | 500 | Sc10Sb4H42 | 11.422 | 62 | −48076.19161 | −0.038 | 0.0001 |
| Our DFT code | r2scan+rvv10 | 500 | Sc10Sb4H42 | 11.517 | 62 | −48076.18653 | −0.044 | 0.0004 |
| Our DFT code | r2scan+rvv10 | 500 | Sc10Sb4H42 | 11.611 | 62 | −48076.18051 | −0.045 | 0.0003 |
| Our DFT code | r2scan+rvv10 | 500 | Sc10Sb4H42 | 11.621 | 62 | −48076.18059 | −0.051 | 0.0001 |
| Our DFT code | r2scan+rvv10 | 500 | Sc10Sb4H42 | 11.724 | 62 | −48076.17443 | −0.052 | 0.0002 |
| Our DFT code | r2scan+rvv10 | 500 | Sc10Sb4H42 | 11.739 | 62 | −48076.17459 | −0.046 | 0.0002 |
| Our DFT code | r2scan+rvv10 | 500 | Sc10Sb4H42 | 11.731 | 62 | −48076.17472 | −0.047 | 0.0008 |
| Our DFT code | r2scan+rvv10 | 500 | Sc10Sb4H42 | 11.716 | 62 | −48076.17505 | −0.045 | 0.0002 |
| Our DFT code | r2scan+rvv10 | 500 | Sc10Sb4H42 | 11.648 | 62 | −48076.17800 | −0.057 | 0.0004 |
| Our DFT code | r2scan+rvv10 | 500 | Sc10Sb4H42 | 11.666 | 62 | −48076.17774 | −0.035 | 0.0002 |
| Our DFT code | r2scan+rvv10 | 500 | Sc10Sb4H42 | 11.646 | 62 | −48076.17803 | −0.033 | 0.0005 |
| Our DFT code | r2scan+rvv10 | 500 | Sc10Sb4H42 | 11.647 | 62 | −48076.17804 | −0.039 | 0.0003 |
